# Thermal conductivity of the lattice: Se4Si3Cl4, polymorph S6

The DFT runs are in VASP (r²SCAN+rVV10).

The nominal charges in Se4Si3Cl4 are Se +4, Si -4 and Cl -1.

Thermal conductivity of the lattice of polymorph S6, from three-phonon and isotope scattering in the learned potential (phono3py, relaxation times, with the terms between branches)
| T (K) | Mean over directions (W/(m K)) | Share from coherence between branches |
| --- | --- | --- |
| 100 | 1.58 | 5% |
| 200 | 1.00 | 12% |
| 300 | 0.783 | 18% |
| 600 | 0.538 | 33% |
| 900 | 0.451 | 44% |

At 300 K, in W/(m K)
| Mean | Error bar | Along a | Along b | Along c | Mean with 30 nm grains |
| --- | --- | --- | --- | --- | --- |
| 0.78 | ±0.14 | 1.27 | 0.856 | 0.288 | 0.670 |

Sources of the error bar of S6, added in quadrature
| Source | Arithmetic | Change (W/(m K)) |
| --- | --- | --- |
| Mesh, carried on to an endless one | (0.783 − 0.759)/(∛(315/105) − 1) | 0.054 |
| Range of the constants | 0.877 − 0.759 | 0.118 |
| The potential against DFT, in the particle part | 0.639 × (1.00²/1.02^3.5 − 1) | −0.043 |
| The potential against DFT, in the coherence | 0.144 × (1/√1.02 − 1) | −0.001 |

Diffusivity κ/C and effusivity √(κC) of S6, from the mean conductivity and the harmonic heat capacity
| T (K) | κ (W/(m K)) | C (MJ/(m³ K)) | Diffusivity (mm²/s) | Effusivity (W √s/(m² K)) |
| --- | --- | --- | --- | --- |
| 100 | 1.58 | 0.841 | 1.88 | 1150 |
| 300 | 0.783 | 1.31 | 0.596 | 1010 |
| 600 | 0.538 | 1.46 | 0.370 | 880 |

The modes of S6 at 300 K, with medians weighted by the heat carried as particles
| Median frequency (THz) | Speed (km/s) | Lifetime (ps) | Mean free path (nm) |
| --- | --- | --- | --- |
| 2.1 | 1.12 | 4.8 | 4.8 |

Anharmonicity of S6
| T (K) | Width ÷ frequency, capped at 100%, mean by heat capacity | Heat capacity in overdamped modes | Anharmonic share of the rms force |
| --- | --- | --- | --- |
| 100 | 0.7% | 0.0% | 18% |
| 300 | 1.7% | 0.0% | 33% |
| 600 | 3.1% | 0.0% | 46% |

The potential's forces over r²SCAN+rVV10's, in a shaken cell of S6
| Part | Ratio | Rms miss |
| --- | --- | --- |
| Harmonic | 1.02 | 2% |
| Anharmonic | 1.00 | 1% |

Limits and warnings
The bar is the mean's alone, and covers the mesh and the range of the third-order constants, and the potential's difference from DFT. It doesn't cover the harmonic supercell's size, four-phonon scattering, the shift of frequencies with temperature or defects, which may matter more.
The formula for the coherence counts beating within one layer, chain or molecular unit as flow, even where no force joins that unit to the next. So it can overstate the conductivity across weak bonds, and with it the mean, which the bar doesn't cover.
In S6 a shorter range for the third-order constants changes the value by 15%, so it isn't converged in that range.
With the force constants interpolated between the supercell's own wave vectors, S6 has imaginary modes down to 0.06i THz, which are left out of any sum that meets them. At q = (−1/31, −2/31, −3/31) in the conventional cell's reciprocal axes, interpolation gives 0.06i THz, and a supercell that holds that wave vector gives 0.12 THz. So that mode is an artefact of the interpolation.
In S6 46% of the rms force at 600 K isn't harmonic, so its values at that temperature and above are rough.
For Cl in S6 51% of the rms force isn't harmonic at 300 K, so that element's motion is rough from there.
No separate long-range electric term is added to the phonons, so the splitting of longitudinal from transverse optical modes is missing at Γ and rough near it.
The values are for a perfect crystal, and assume that the phase survives at each temperature.

Wall time and hardware
The test of anharmonicity, the third-order constants and phono3py's three runs, in the learned potential, for S6 (22 atoms in the cell): 507 s on one H100 and 20 CPU cores, both shared with up to five other calculations.
Three self-consistent points with forces in r²SCAN+rVV10 (VASP, without symmetry), for S6 (22 atoms in the cell): 6 min on 16 CPU cores.




Further known sources of error: the Lorentzian lines, which overstate the terms between branches.